# The study of self-trapping for S57: K12Mg4Zn3Sn5F36

Its other runs
| Program | Run | Functional | Cutoff or basis | Atoms | k-mesh | Energy (eV) | Levels round the gap (eV) |
| --- | --- | --- | --- | --- | --- | --- | --- |
| VASP | supercell | pbesol | 300 eV | 120 | one point | −562.31628 | −0.368 −0.319 3.246 3.375 |
| VASP | supercell | r2scan+rvv10 | 420 eV | 120 | one point | −1028.67969 | −0.330 −0.319 3.738 3.834 |
| VASP | neutral supercell distorted for a carrier | pbesol | 300 eV | 120 | one point | −561.31278 | −0.168 1.409 3.210 3.438 |
| VASP | neutral supercell distorted for a carrier | pbesol | 300 eV | 120 | one point | −561.37216 | −0.173 1.352 3.211 3.436 |
| VASP | neutral supercell distorted for a carrier | pbesol | 300 eV | 120 | one point | −561.24930 | −0.159 1.407 3.173 3.323 |
| VASP | neutral supercell distorted for a carrier | pbesol | 300 eV | 120 | one point | −561.50183 | 0.056 1.129 3.196 3.417 |
| VASP | neutral supercell distorted for a carrier | pbesol | 300 eV | 120 | one point | −561.34404 | −0.016 1.302 3.204 3.418 |
| VASP | neutral supercell distorted for a carrier | pbesol | 300 eV | 120 | one point | −560.36722 | −0.137 0.422 3.181 3.362 |
| VASP | neutral supercell distorted for a carrier | pbesol | 300 eV | 120 | one point | −561.35853 | −0.144 1.358 3.201 3.427 |
| VASP | neutral supercell distorted for a carrier | r2scan+rvv10 | 420 eV | 120 | one point | −1027.62243 | −0.142 1.583 3.652 3.914 |
| VASP | neutral supercell distorted for a carrier | r2scan+rvv10 | 420 eV | 120 | one point | −1027.56789 | −0.131 1.532 3.655 3.786 |
| VASP | supercell | pbesol | 300 eV | 120 | one point | −562.31568 | −0.368 −0.311 3.251 3.379 |
| VASP | supercell | pbesol | 300 eV | 120 | one point | −562.31414 | −0.367 −0.314 3.251 3.380 |
